# Phonons of Zn3Au in DFT: CsRbZn3AuH9

Calculated with VASP (r²SCAN+rVV10) and phonopy.

## The displacements

| Run | Atom | Displacement (Å) | Energy above the undisplaced cell (meV) | Restoring force over displacement (eV/Å²) | Electronic steps |
| --- | --- | --- | --- | --- | --- |
| 1 | Zn 1 | 0.0141 0.0141 0.0000 | 1.54 | 3.771 | 17 |
| 2 | Zn 1 | 0.0141 0.0000 0.0141 | 1.45 | 4.963 | 23 |
| 3 | Au 49 | 0.0141 0.0141 0.0000 | 1.81 | 6.152 | 22 |
| 4 | Au 61 | 0.0141 0.0141 0.0000 | 2.27 | 8.796 | 22 |
| 5 | Zn 1 | −0.0141 −0.0141 0.0000 | 0.95 | 3.855 | 18 |
| 6 | Zn 1 | −0.0141 0.0000 −0.0141 | 1.64 | 5.357 | 17 |
| 7 | Au 49 | −0.0141 −0.0141 0.0000 | 1.48 | 5.451 | 21 |
| 8 | Au 61 | −0.0141 −0.0141 0.0000 | 2.26 | 8.954 | 20 |

## The run that the report quotes

```
DAV:  14    -0.120982222436E+04   -0.69212E-05   -0.13532E-04 20192   0.591E-02    0.827E-02
DAV:  15    -0.120982224952E+04   -0.25159E-04   -0.93885E-06 11680   0.598E-02    0.921E-02
DAV:  16    -0.120982220040E+04    0.49116E-04   -0.43210E-05 13792   0.171E-01    0.726E-02
DAV:  17    -0.120982216559E+04    0.34818E-04   -0.31434E-05 15384   0.146E-01    0.473E-02
DAV:  18    -0.120982215415E+04    0.11435E-04   -0.27540E-05 18632   0.770E-02    0.358E-02
DAV:  19    -0.120982216012E+04   -0.59695E-05   -0.52939E-06 10152   0.188E-02    0.369E-02
DAV:  20    -0.120982215886E+04    0.12610E-05   -0.17298E-06  7792   0.211E-02
   1 F= -.12098222E+04 E0= -.12097757E+04  d E =-.928837E-01
```

```
  FREE ENERGIE OF THE ION-ELECTRON SYSTEM (eV)
  ---------------------------------------------------
  free  energy   TOTEN  =     -1209.82215886 eV

  energy  without entropy=    -1209.72927519  energy(sigma->0) =    -1209.77571703
 POSITION                                       TOTAL-FORCE (eV/Angst)
 -----------------------------------------------------------------------------------
     11.72349      1.56629     -5.18903         0.012136     -0.058861     -0.017608
     11.72349      1.56629      2.62663         0.007557     -0.030373      0.001217
     11.72349      6.24937     -2.62663        -0.003738      0.004865     -0.019329
     11.72349      6.24937      5.18903        -0.007798      0.031866     -0.001622
      9.38195      2.62663     -3.90783        -0.080240     -0.027342      0.000000
      9.38195      2.62663      3.90783        -0.033586     -0.001726     -0.000000
     14.06503      2.62663     -3.90783         0.023493      0.020842      0.000000
     14.06503      2.62663      3.90783         0.033790      0.007363     -0.000000
     10.44229      3.90783     -6.24937        -0.015197      0.008336     -0.025575
     10.44229      3.90783      1.56629        -0.010039      0.004210     -0.008180
     13.00468      3.90783     -6.24937         0.003664     -0.000514      0.008705
     13.00468      3.90783      1.56629         0.008931     -0.004423     -0.008290
     15.63132      6.53446      2.34154         0.004571      0.004555      0.016769
     15.63132      6.53446     -5.47412         0.005510      0.004468      0.015996
      7.81566      1.28120     -2.34154        -0.003486     -0.005205     -0.017866
      7.81566      1.28120      5.47412        -0.004389     -0.005198     -0.017167
      7.81566      1.28120     -5.47412        -0.003486     -0.005205      0.017866
      7.81566      1.28120      2.34154        -0.004389     -0.005198      0.017167
     11.72349      1.56629     -2.62663         0.012136     -0.058861      0.017608
     11.72349      1.56629      5.18903         0.007557     -0.030373     -0.001217
     11.72349      6.24937     -5.18903        -0.003738      0.004865      0.019329
     11.72349      6.24937      2.62663        -0.007798      0.031866      0.001622
     14.06503      5.18903     -3.90783        -0.007615     -0.022882      0.000000
     14.06503      5.18903      3.90783         0.034859      0.000647      0.000000
      9.38195      5.18903     -3.90783        -0.043023      0.004884     -0.000000
      9.38195      5.18903      3.90783        -0.032816     -0.009068      0.000000
     10.44229      3.90783     -1.56629        -0.015197      0.008336      0.025575
     10.44229      3.90783      6.24937        -0.010039      0.004210      0.008180
     13.00468      3.90783     -1.56629         0.003664     -0.000514     -0.008705
     13.00468      3.90783      6.24937         0.008931     -0.004423      0.008290
      2.34154      0.00000      1.28120         0.022594     -0.015324      0.016947
     10.15720      0.00000      1.28120         0.021407     -0.016052      0.016866
     16.91251      2.34154     -0.00000        -0.016354      0.021454      0.000780
      9.09686      2.34154      0.00000        -0.016354      0.021454     -0.000780
      6.53446      5.47412      0.00000         0.015624     -0.020655     -0.000821
     14.35012      5.47412      0.00000         0.015624     -0.020655      0.000821
     10.15720      0.00000     -1.28120         0.022594     -0.015324     -0.016947
      2.34154      0.00000     -1.28120         0.021407     -0.016052     -0.016866
      6.53446      2.34154      0.00000         0.015337      0.002828      0.000059
     14.35012      2.34154     -0.00000         0.015337      0.002828     -0.000059
      5.47412      0.00000      1.28120        -0.022577      0.016794      0.016827
     13.28978      0.00000      1.28120        -0.021461      0.017505      0.016581
     13.28978      0.00000     -1.28120        -0.022577      0.016794     -0.016827
      5.47412      0.00000     -1.28120        -0.021461      0.017505     -0.016581
     16.91251      5.47412     -0.00000        -0.016403     -0.003538     -0.000027
      9.09686      5.47412      0.00000        -0.016403     -0.003538      0.000027
     15.63132      6.53446      5.47412         0.004571      0.004555     -0.016769
     15.63132      6.53446     -2.34154         0.005510      0.004468     -0.015996
      3.90783      1.95391      0.00000        -0.004558     -0.004954     -0.001728
     11.72349      1.95391      0.00000        -0.004558     -0.004954      0.001728
     19.53915      5.86174      0.00000         0.006557      0.002806      0.002497
     11.72349      5.86174      0.00000         0.006557      0.002806     -0.002497
      7.81566      3.90783     -1.95391        -0.002965      0.000974     -0.011898
     15.63132      3.90783     -1.95391        -0.002571      0.000629     -0.019698
     15.63132      3.90783      1.95391        -0.002965      0.000974      0.011898
      7.81566      3.90783      1.95391        -0.002571      0.000629      0.019698
      5.86174      0.00000      3.90783        -0.012430     -0.004448     -0.000000
      5.86174      0.00000     -3.90783        -0.017527     -0.013133     -0.000000
      9.76957      0.00000     -3.90783         0.011531      0.003015      0.000000
      9.76957      0.00000      3.90783         0.015126      0.009478      0.000000
     11.70934      3.89369     -3.90783         0.128384      0.124878      0.000000
     11.72349      3.90783      3.90783        -0.001834     -0.001694      0.000000
      0.00000      0.00000      0.00000        -0.001408     -0.001601     -0.000551
      7.81566      0.00000      0.00000        -0.001408     -0.001601      0.000551
 -----------------------------------------------------------------------------------
    total drift:                                0.001481      0.000960      0.000000
```

## Frequencies at the wave vectors that the supercell holds, in THz

(0.500, 0.500, 0.500): 1.18 1.18 1.18 1.18 1.18 1.18 1.77 1.77 1.77 1.77 1.77 1.77 1.94 1.94 1.94 1.94 2.16 2.16 2.16 2.16 2.16 2.16 2.55 2.55 2.55 2.55 2.55 2.55 2.55 2.55 2.55 2.55 2.59 2.59 2.73 2.73 2.73 2.73 2.73 2.73 3.24 3.24 3.24 3.24 3.24 3.24 3.43 3.43 3.65 3.65 3.65 3.65 3.65 3.65 3.79 3.79 3.79 3.79 3.79 3.79 4.08 4.08 4.08 4.08 4.35 4.35 4.45 4.45 4.45 4.45 4.45 4.45 5.21 5.21 5.21 5.21 5.21 5.21 5.46 5.46 5.46 5.46 5.46 5.46 6.43 6.43 6.48 6.48 6.48 6.48 6.81 6.81 6.81 6.81 6.81 6.81
